# Thermal expansion and heat capacity: Rb9Ca5Sn4H27, polymorph S52

The nominal charges in Rb9Ca5Sn4H27 are Rb +1, Ca +2, Sn +2 and H -1.

Thermal expansion and heat capacity of polymorph S52, from harmonic phonons in the learned potential
| At 300 K | Value | Error bar | The bar covers |
| --- | --- | --- | --- |
| Volume expansion, first order (10⁻⁶/K) | 132.4 | ±76.1 | supercell, mesh and strain; the two theories |
| Grüneisen parameter, αBV/Cv | 1.40 | ±0.80 | supercell, mesh and strain; the two theories |
| Cp (J/(K mol of atoms)) | 17.31 | ±1.20 | supercell, mesh and strain; the expansion's bar |
| Vibrational entropy (J/(K mol of atoms)) | 24.43 | ±0.01 | supercell, mesh and strain |
| Static bulk modulus (GPa) | 14.5 | ±0.1 | supercell, mesh and strain |
| Cp (J/(g K)) | 0.529 | ±0.037 | supercell, mesh and strain; the expansion's bar |
| Debye temperature of the hot limit, from the mean square frequency (K) | 1548 | not calculated | nothing |

Linear expansion of S52 at 300 K, to first order (10⁻⁶/K)
| Run | Along a | Along b | Along c | Least principal value | Middle | Greatest |
| --- | --- | --- | --- | --- | --- | --- |
| Main | 58.3 | 12.9 | 73.2 | −3.5 | 37.3 | 98.6 |
| Repeated with other settings | 59.1 | 18.0 | 60.1 | 8.5 | 40.8 | 79.8 |

Against temperature
| T (K) | Volume expansion, first order (10⁻⁶/K) | Volume expansion, quasi-harmonic over volume (10⁻⁶/K) | Cp, first order (J/(g K)) | Bulk modulus, quasi-harmonic over volume (GPa) |
| --- | --- | --- | --- | --- |
| 100 | 93.4 | 117.6 | 0.295 | 11.9 |
| 200 | 118.2 | none | 0.424 | none |
| 300 | 132.4 | none | 0.529 | none |

Sources of the error bar on the first-order volume expansion of S52, added in quadrature
| Source | Arithmetic | Change (10⁻⁶/K) |
| --- | --- | --- |
| supercell, mesh and strain | 129.16 − 132.39 | −3.23 |
| the two theories | (145.76 − 107.73) × 300/150 | 76.06 |

Limits and warnings
No bar covers anharmonicity beyond the quasi-harmonic level or the functional's error.
In S52 75% of the rms force at 100 K isn't harmonic, so its values at that temperature and above are rough.
No separate long-range electric term is added to the phonons, so the splitting of longitudinal from transverse optical modes is missing at Γ and rough near it.
Values above room temperature assume that the phase survives.

Wall time and hardware
The relaxation and the phonons at rest, under strain and at each volume, with their tests, in the learned potential, for S52 (45 atoms in the cell): 22 s on one H100 and 20 CPU cores, both shared with up to five other calculations.
